# A search for the full decomposition for F2-1: Mn2Zn3Cu2Ni2Cl18

Its self-consistent runs, the preliminary ones and those for corrections included. Energies and band edges depend on the cutoff and k-points, and different programs and functionals share no zero
| Program | Functional | Cutoff (eV) | Cell | Å³/atom | k-points | Energy (eV) | Pressure (GPa) | Largest force (eV/Å) |
| --- | --- | --- | --- | --- | --- | --- | --- | --- |
| VASP | r2scan+rvv10 (spin) | 500 | Cu1Cl2 | 23.128 | 25 | −24.36504 |  | 0.0871 |
| VASP | r2scan+rvv10 (spin) | 600 | Cu1Cl2 | 21.178 | 25 | −24.38651 | 0.010 | 0.0034 |
| VASP | r2scan+rvv10 (spin) | 600 | Cu1Cl2 | 21.162 | 25 | −24.38641 | 0.023 | 0.0008 |
| VASP | r2scan+rvv10 (spin) | 600 | Cu1Cl2 | 21.162 | 138 | −24.38654 | 0.097 | 0.0012 |
| VASP | r2scan+rvv10 | 500 | Cu1Cl2 | 21.162 | 41 | −24.13632 |  | 0.0253 |
| VASP | r2scan+rvv10 (spin) | 500 | Cu1Cl2 | 21.162 | 41 | −24.38835 |  | 0.0020 |
| VASP | r2scan+rvv10 (spin) | 500 | Cu2Cl4 | 21.162 | 34 | −48.74661 |  | 0.0020 |
| VASP | r2scan+rvv10 (spin) | 500 | Cu2Cl4 | 21.162 | 25 | −48.77505 |  | 0.0049 |
| VASP | r2scan+rvv10 (spin) | 500 | Cu2Cl4 | 21.162 | 32 | −48.78575 |  | 0.0073 |
| VASP | r2scan+rvv10 (spin) | 500 | Cu1Cl2 | 21.162 | 60 | −24.38833 |  | 0.0021 |
| VASP | r2scan+rvv10 (spin) | 500 | Cu2Cl4 | 21.162 | 37 | −48.75330 |  | 0.0093 |
| VASP | r2scan+rvv10 (spin) | 500 | Cu1Cl2 | 21.162 | 46 | −24.38836 |  | 0.0016 |
| VASP | r2scan+rvv10 (spin) | 600 | Cu2Cl4 | 21.162 | 58 | −48.78255 | 0.056 | 0.0100 |
| VASP | r2scan+rvv10 (spin) | 500 | Mn1Cl2 | 24.195 | 10 | −32.47869 |  | 0.0380 |
| VASP | r2scan+rvv10 (spin) | 600 | Mn1Cl2 | 22.569 | 8 | −32.50898 | 0.082 | 0.0157 |
| VASP | r2scan+rvv10 (spin) | 600 | Mn1Cl2 | 22.554 | 8 | −32.50902 | −0.001 | 0.0007 |
| VASP | r2scan+rvv10 (spin) | 500 | Mn2Cl4 | 22.554 | 13 | −64.99448 |  | 0.0136 |
| VASP | r2scan+rvv10 (spin) | 500 | Mn1Cl2 | 22.554 | 10 | −32.49601 |  | 0.0039 |
| VASP | r2scan+rvv10 (spin) | 500 | Mn2Cl4 | 22.554 | 8 | −64.99305 |  | 0.0037 |
| VASP | r2scan+rvv10 (spin) | 500 | Mn1Cl2 | 22.554 | 16 | −32.49589 |  | 0.0043 |
| VASP | r2scan+rvv10 (spin) | 500 | Mn2Cl4 | 22.554 | 21 | −64.99572 |  | 0.0138 |
| VASP | r2scan+rvv10 (spin) | 500 | Mn1Cl2 | 22.554 | 20 | −32.49610 |  | 0.0046 |
| VASP | r2scan+rvv10 (spin) | 500 | Mn4Cl8 | 22.554 | 13 | −129.99319 |  | 0.0294 |
| VASP | r2scan+rvv10 (spin) | 600 | Mn1Cl2 | 22.554 | 40 | −32.50901 | 0.148 | 0.0009 |
| VASP | r2scan+rvv10 (spin) | 500 | Ni1Cl2 | 21.144 | 12 | −27.15628 |  | 0.0125 |
| VASP | r2scan+rvv10 (spin) | 600 | Ni1Cl2 | 19.672 | 8 | −27.21132 | −0.010 | 0.0004 |
| VASP | r2scan+rvv10 | 500 | Ni1Cl2 | 19.672 | 12 | −25.72773 |  | 0.2777 |
| VASP | r2scan+rvv10 (spin) | 500 | Ni1Cl2 | 19.672 | 12 | −27.17567 |  | 0.0002 |
| VASP | r2scan+rvv10 (spin) | 500 | Ni2Cl4 | 19.672 | 18 | −54.31034 |  | 0.0279 |
| VASP | r2scan+rvv10 (spin) | 500 | Ni1Cl2 | 19.672 | 14 | −27.17697 |  | 0.0002 |
| VASP | r2scan+rvv10 (spin) | 500 | Ni2Cl4 | 19.672 | 8 | −54.35532 |  | 0.0013 |
| VASP | r2scan+rvv10 (spin) | 500 | Ni1Cl2 | 19.672 | 16 | −27.17627 |  | 0.0001 |
| VASP | r2scan+rvv10 (spin) | 500 | Ni2Cl4 | 19.672 | 21 | −54.31431 |  | 0.0327 |
| VASP | r2scan+rvv10 (spin) | 500 | Ni1Cl2 | 19.672 | 20 | −27.17695 |  | 0.0000 |
| VASP | r2scan+rvv10 (spin) | 500 | Ni4Cl8 | 19.672 | 5 | −108.70873 |  | 0.0063 |
| VASP | r2scan+rvv10 (spin) | 500 | Ni1Cl2 | 19.672 | 17 | −27.17619 |  | 0.0001 |
| VASP | r2scan+rvv10 (spin) | 600 | Ni1Cl2 | 19.672 | 49 | −27.21200 | 0.078 | 0.0010 |
| VASP | r2scan+rvv10 (spin) | 500 | Zn2Cl4 | 25.103 | 9 | −48.35465 |  | 0.0383 |
| VASP | r2scan+rvv10 | 600 | Zn2Cl4 | 23.543 | 6 | −48.38713 | 0.011 | 0.0022 |
| VASP | r2scan+rvv10 | 600 | Zn2Cl4 | 23.543 | 24 | −48.38867 | 0.087 | 0.0029 |
| VASP | r2scan+rvv10 (spin) | 500 | Ni2Cl4 | 21.002 | 14 | −53.88133 |  | 0.4537 |
| VASP | r2scan+rvv10 (spin) | 600 | Ni2Cl4 | 19.612 | 13 | −54.42179 | 0.090 | 0.0096 |
| VASP | r2scan+rvv10 (spin) | 600 | Ni2Cl4 | 19.647 | 12 | −54.42086 | 0.012 | 0.0017 |
| VASP | r2scan+rvv10 | 500 | Ni2Cl4 | 19.647 | 15 | −51.39817 |  | 0.2495 |
| VASP | r2scan+rvv10 (spin) | 500 | Ni2Cl4 | 19.647 | 15 | −54.35224 |  | 0.0032 |
| VASP | r2scan+rvv10 (spin) | 500 | Ni2Cl4 | 19.647 | 15 | −54.31040 |  | 0.0292 |
| VASP | r2scan+rvv10 (spin) | 500 | Ni4Cl8 | 19.647 | 11 | −108.63902 |  | 0.0171 |
| VASP | r2scan+rvv10 (spin) | 500 | Ni2Cl4 | 19.647 | 18 | −54.35334 |  | 0.0021 |
| VASP | r2scan+rvv10 (spin) | 500 | Ni4Cl8 | 19.647 | 10 | −108.71392 |  | 0.0002 |
| VASP | r2scan+rvv10 (spin) | 500 | Ni2Cl4 | 19.647 | 18 | −54.35302 |  | 0.0032 |
| VASP | r2scan+rvv10 (spin) | 600 | Ni4Cl8 | 19.535 | 6 | −108.85327 | 0.022 | 0.0025 |
| VASP | r2scan+rvv10 (spin) | 600 | Ni2Cl4 | 19.647 | 52 | −54.42253 | 0.051 | 0.0028 |
| VASP | r2scan+rvv10 (spin) | 500 | Ni2Cl4 | 21.002 | 39 | −53.88188 |  | 0.4531 |
| VASP | r2scan+rvv10 (spin) | 500 | Ni2Cl4 | 21.002 | 39 | −53.84478 |  | 0.4427 |
| VASP | r2scan+rvv10 (spin) | 500 | Ni4Cl8 | 21.002 | 21 | −107.77174 |  | 0.4533 |
| VASP | r2scan+rvv10 (spin) | 500 | Ni2Cl4 | 21.002 | 39 | −53.88163 |  | 0.4532 |
| VASP | r2scan+rvv10 (spin) | 500 | Zn12Cl24 | 26.457 | 4 | −289.82861 |  | 0.0721 |
| VASP | r2scan+rvv10 | 600 | Zn12Cl24 | 23.896 | 3 | −290.23111 | 0.047 | 0.0148 |
| VASP | r2scan+rvv10 | 600 | Zn12Cl24 | 23.896 | 11 | −290.23550 | 0.094 | 0.0148 |
| VASP | r2scan+rvv10 (spin) | 500 | Mn2Ni1Cl6 | 24.417 | 12 | −91.94048 |  | 0.0284 |
| VASP | r2scan+rvv10 (spin) | 600 | Mn2Ni1Cl6 | 21.600 | 9 | −92.13136 | 0.018 | 0.0111 |
| VASP | r2scan+rvv10 (spin) | 600 | Mn2Ni1Cl6 | 21.564 | 9 | −92.13244 | 0.001 | 0.0052 |
| VASP | r2scan+rvv10 (spin) | 500 | Mn2Ni1Cl6 | 21.564 | 9 | −92.07556 |  | 0.0645 |
| VASP | r2scan+rvv10 (spin) | 500 | Mn2Ni1Cl6 | 21.564 | 9 | −92.06991 |  | 0.0104 |
| VASP | r2scan+rvv10 (spin) | 500 | Mn2Ni1Cl6 | 21.564 | 9 | −92.06835 |  | 0.0238 |
| VASP | r2scan+rvv10 (spin) | 500 | Mn4Ni2Cl12 | 21.564 | 10 | −184.13516 |  | 0.0353 |
| VASP | r2scan+rvv10 (spin) | 500 | Mn2Ni1Cl6 | 21.564 | 13 | −92.07008 |  | 0.0103 |
| VASP | r2scan+rvv10 (spin) | 600 | Mn2Ni1Cl6 | 21.564 | 36 | −92.13940 | 0.052 | 0.0523 |
| VASP | r2scan+rvv10 (spin) | 500 | Mn2Ni1Cl6 | 24.417 | 20 | −91.94127 |  | 0.0288 |
| VASP | r2scan+rvv10 (spin) | 500 | Mn2Ni1Cl6 | 24.417 | 20 | −91.94570 |  | 0.0640 |
| VASP | r2scan+rvv10 (spin) | 500 | Mn2Ni1Cl6 | 24.417 | 20 | −91.93952 |  | 0.0366 |
| VASP | r2scan+rvv10 (spin) | 500 | Zn16Cu10 | 12.811 | 4 | −244.82243 |  | 0.0563 |
| VASP | r2scan+rvv10 | 600 | Zn16Cu10 | 12.660 | 4 | −244.75291 | 0.073 | 0.0014 |
| VASP | r2scan+rvv10 (spin) | 500 | Zn16Cu10 | 12.660 | 10 | −244.57436 |  | 0.0302 |
| VASP | r2scan+rvv10 | 500 | Zn16Cu10 | 12.660 | 10 | −244.57435 |  | 0.0290 |
| VASP | r2scan+rvv10 | 600 | Zn16Cu10 | 12.660 | 16 | −244.63630 | −0.517 | 0.0281 |
| VASP | r2scan+rvv10 (spin) | 500 | Zn1Cu3 | 11.938 | 10 | −40.52595 |  | 0.0000 |
| VASP | r2scan+rvv10 | 600 | Zn1Cu3 | 11.752 | 19 | −40.42472 | −0.017 | 0.0000 |
| VASP | r2scan+rvv10 (spin) | 500 | Zn1Cu3 | 11.752 | 28 | −40.46678 |  | 0.0000 |
| VASP | r2scan+rvv10 | 500 | Zn1Cu3 | 11.752 | 28 | −40.46678 |  | 0.0000 |
| VASP | r2scan+rvv10 | 600 | Zn1Cu3 | 11.752 | 110 | −40.44396 | −0.057 | 0.0000 |
| VASP | r2scan+rvv10 (spin) | 500 | Mn1Ni1 | 12.388 | 19 | −29.00332 |  | 0.0000 |
| VASP | r2scan+rvv10 (spin) | 600 | Mn1Ni1 | 12.318 | 40 | −29.01651 | 0.149 | 0.0000 |
| VASP | r2scan+rvv10 (spin) | 500 | Mn1Ni1 | 12.318 | 70 | −28.98461 |  | 0.0000 |
| VASP | r2scan+rvv10 (spin) | 500 | Mn1Ni1 | 12.318 | 70 | −28.98462 |  | 0.0000 |
| VASP | r2scan+rvv10 (spin) | 500 | Mn2Ni2 | 12.318 | 35 | −57.40765 |  | 0.0000 |
| VASP | r2scan+rvv10 (spin) | 500 | Mn2Ni2 | 12.318 | 115 | −57.34602 |  | 0.0000 |
| VASP | r2scan+rvv10 (spin) | 500 | Mn1Ni1 | 12.318 | 85 | −28.98802 |  | 0.0000 |
| VASP | r2scan+rvv10 (spin) | 500 | Mn2Ni2 | 12.318 | 115 | −57.40011 |  | 0.0000 |
| VASP | r2scan+rvv10 (spin) | 500 | Mn4Ni4 | 12.318 | 60 | −114.91513 |  | 0.0617 |
| VASP | r2scan+rvv10 (spin) | 600 | Mn1Ni1 | 12.318 | 168 | −29.02098 | −0.130 | 0.0000 |
| VASP | r2scan+rvv10 (spin) | 500 | Zn1Cu1 | 12.419 | 19 | −19.31368 |  | 0.0000 |
| VASP | r2scan+rvv10 | 600 | Zn1Cu1 | 12.251 | 40 | −19.27826 | −0.009 | 0.0000 |
| VASP | r2scan+rvv10 (spin) | 500 | Zn1Cu1 | 12.251 | 70 | −19.26603 |  | 0.0000 |
| VASP | r2scan+rvv10 | 500 | Zn1Cu1 | 12.251 | 70 | −19.26603 |  | 0.0000 |
| VASP | r2scan+rvv10 | 600 | Zn1Cu1 | 12.251 | 168 | −19.26193 | 0.319 | 0.0000 |
| VASP | r2scan+rvv10 (spin) | 500 | Mn1Ni1 | 12.430 | 30 | −28.97819 |  | 0.0000 |
| VASP | r2scan+rvv10 (spin) | 600 | Mn1Ni1 | 12.314 | 80 | −29.01630 | 0.015 | 0.0000 |
| VASP | r2scan+rvv10 (spin) | 500 | Mn1Ni1 | 12.314 | 150 | −28.98523 |  | 0.0000 |
| VASP | r2scan+rvv10 (spin) | 500 | Mn2Ni2 | 12.314 | 75 | −57.40823 |  | 0.0000 |
| VASP | r2scan+rvv10 (spin) | 500 | Mn2Ni2 | 12.314 | 150 | −57.35077 |  | 0.0000 |
| VASP | r2scan+rvv10 (spin) | 500 | Mn1Ni1 | 12.314 | 165 | −28.98497 |  | 0.0000 |
| VASP | r2scan+rvv10 (spin) | 500 | Mn2Ni2 | 12.314 | 90 | −57.41187 |  | 0.0000 |
| VASP | r2scan+rvv10 (spin) | 500 | Mn1Ni1 | 12.314 | 164 | −28.98034 |  | 0.0000 |
| VASP | r2scan+rvv10 (spin) | 500 | Mn4Ni4 | 12.314 | 141 | −114.91388 |  | 0.0587 |
| VASP | r2scan+rvv10 (spin) | 500 | Mn1Ni1 | 12.314 | 201 | −28.98290 |  | 0.0000 |
| VASP | r2scan+rvv10 (spin) | 600 | Mn1Ni1 | 12.314 | 385 | −29.02127 | −0.036 | 0.0000 |
| VASP | r2scan+rvv10 (spin) | 500 | Cu4Zn2 | 12.133 | 18 | −59.69290 |  | 0.0826 |
| VASP | r2scan+rvv10 | 600 | Cu4Zn2 | 11.934 | 27 | −59.77520 | −0.011 | 0.0034 |
| VASP | r2scan+rvv10 (spin) | 500 | Cu4Zn2 | 11.934 | 68 | −59.71493 |  | 0.0519 |
| VASP | r2scan+rvv10 | 500 | Cu4Zn2 | 11.934 | 68 | −59.71493 |  | 0.0525 |
| VASP | r2scan+rvv10 | 600 | Cu4Zn2 | 11.934 | 115 | −59.67749 | 0.020 | 0.0439 |
| VASP | r2scan+rvv10 (spin) | 500 | Mn1Ni1 | 12.435 | 30 | −28.99681 |  | 0.0000 |
| VASP | r2scan+rvv10 (spin) | 600 | Mn1Ni1 | 12.315 | 80 | −29.01634 | −0.018 | 0.0000 |
| VASP | r2scan+rvv10 (spin) | 500 | Mn1Ni1 | 12.315 | 150 | −28.98458 |  | 0.0000 |
| VASP | r2scan+rvv10 (spin) | 500 | Mn2Ni2 | 12.315 | 75 | −57.40814 |  | 0.0000 |
| VASP | r2scan+rvv10 (spin) | 500 | Mn2Ni2 | 12.315 | 150 | −57.34948 |  | 0.0000 |
| VASP | r2scan+rvv10 (spin) | 500 | Mn1Ni1 | 12.315 | 165 | −28.98438 |  | 0.0000 |
| VASP | r2scan+rvv10 (spin) | 500 | Mn2Ni2 | 12.315 | 90 | −57.40876 |  | 0.0000 |
| VASP | r2scan+rvv10 (spin) | 500 | Mn1Ni1 | 12.315 | 164 | −28.97979 |  | 0.0000 |
| VASP | r2scan+rvv10 (spin) | 500 | Mn4Ni4 | 12.315 | 141 | −114.91362 |  | 0.0584 |
| VASP | r2scan+rvv10 (spin) | 500 | Mn1Ni1 | 12.315 | 201 | −28.98227 |  | 0.0000 |
| VASP | r2scan+rvv10 (spin) | 600 | Mn2Ni2 | 11.717 | 26 | −57.98284 | 0.019 | 0.0000 |
| VASP | r2scan+rvv10 (spin) | 600 | Mn2Ni2 | 11.742 | 24 | −57.98256 | 0.020 | 0.0000 |
| VASP | r2scan+rvv10 (spin) | 600 | Mn1Ni1 | 12.315 | 385 | −29.02135 | −0.051 | 0.0000 |
| VASP | r2scan+rvv10 (spin) | 600 | Mn2Ni2 | 11.742 | 216 | −57.99117 | −0.201 | 0.0000 |
